# A search for the first reaction for S1: Dy3V3Pb2F32

Its self-consistent runs, the preliminary ones and those for corrections included. Energies and band edges depend on the cutoff and k-points, and different programs and functionals share no zero
| Program | Functional | Cutoff (eV) | Cell | Å³/atom | k-points | Energy (eV) | Pressure (GPa) | Largest force (eV/Å) |
| --- | --- | --- | --- | --- | --- | --- | --- | --- |
| VASP | r2scan+rvv10 (spin) | 500 | V8F40 | 13.393 | 5 | −380.37591 |  | 0.5045 |
| VASP | r2scan+rvv10 | 600 | V8F40 | 12.901 | 4 | −380.45039 | 0.049 | 0.0043 |
| VASP | r2scan+rvv10 | 600 | V8F40 | 12.901 | 15 | −380.45303 | 0.017 | 0.0050 |
| VASP | r2scan+rvv10 (spin, 4f in the core) | 500 | Dy4Pb4F28 | 15.557 | 6 | −542.13805 |  | 0.1907 |
| VASP | r2scan+rvv10 (4f in the core) | 600 | Dy4Pb4F28 | 14.802 | 4 | −542.18633 | 0.037 | 0.0232 |
| VASP | r2scan+rvv10 (4f in the core) | 600 | Dy4Pb4F28 | 14.802 | 14 | −542.18651 | −0.007 | 0.0243 |
| VASP | r2scan+rvv10 (spin) | 500 | F8Pb2 | 13.350 | 9 | −154.47649 |  | 0.0900 |
| VASP | r2scan+rvv10 | 600 | F8Pb2 | 12.942 | 6 | −154.46395 | −0.072 | 0.0076 |
| VASP | r2scan+rvv10 | 600 | F8Pb2 | 12.942 | 27 | −154.46592 | −0.017 | 0.0076 |
| VASP | r2scan+rvv10 (spin) | 500 | Pb1F4 | 15.492 | 12 | −77.02953 |  | 0.0614 |
| VASP | r2scan+rvv10 | 600 | Pb1F4 | 14.198 | 9 | −77.06772 | −0.018 | 0.0001 |
| VASP | r2scan+rvv10 | 600 | Pb1F4 | 14.158 | 12 | −77.06803 | −0.025 | 0.0005 |
| VASP | r2scan+rvv10 | 600 | Pb1F4 | 14.158 | 40 | −77.06818 | 0.029 | 0.0003 |
| VASP | r2scan+rvv10 (spin) | 500 | Ca10F5 | 28.522 | 6 | −161.09037 |  | 0.1512 |
| VASP | r2scan+rvv10 (spin) | 600 | Ca10F5 | 28.144 | 13 | −161.16097 | 0.001 | 0.0223 |
| VASP | r2scan+rvv10 | 500 | Ca10F5 | 28.144 | 21 | −160.84771 |  | 0.0869 |
| VASP | r2scan+rvv10 (spin) | 500 | Ca10F5 | 28.144 | 21 | −161.13120 |  | 0.0366 |
| VASP | r2scan+rvv10 (spin) | 600 | Ca10F5 | 28.144 | 36 | −161.15317 | −0.015 | 0.0387 |
| VASP | r2scan+rvv10 (spin) | 500 | Ca2F6 | 11.819 | 18 | −65.28829 |  | 0.0969 |
| VASP | r2scan+rvv10 (spin) | 600 | Ca2F6 | 11.754 | 32 | −65.27925 | −0.020 | 0.0066 |
| VASP | r2scan+rvv10 | 500 | Ca2F6 | 11.754 | 48 | −65.31796 |  | 0.0133 |
| VASP | r2scan+rvv10 (spin) | 500 | Ca2F6 | 11.754 | 48 | −65.28390 |  | 0.0110 |
| VASP | r2scan+rvv10 (spin) | 500 | Ca2F6 | 11.754 | 48 | −65.28541 |  | 0.0081 |
| VASP | r2scan+rvv10 (spin) | 500 | Ca2F6 | 11.754 | 48 | −65.31796 |  | 0.0141 |
| VASP | r2scan+rvv10 (spin) | 500 | Ca4F12 | 11.754 | 42 | −130.63603 |  | 0.0121 |
| VASP | r2scan+rvv10 (spin) | 500 | Ca2F6 | 11.754 | 53 | −65.28646 |  | 0.0108 |
| VASP | r2scan+rvv10 (spin) | 500 | Ca4F12 | 11.754 | 28 | −130.64431 |  | 0.0169 |
| VASP | r2scan+rvv10 | 600 | Ca2F6 | 11.754 | 138 | −65.28955 | −0.586 | 0.0094 |
| VASP | r2scan+rvv10 (spin) | 500 | Ca1F2 | 13.533 | 10 | −30.16720 |  | 0.0000 |
| VASP | r2scan+rvv10 | 600 | Ca1F2 | 13.219 | 8 | −30.17697 | 0.034 | 0.0000 |
| VASP | r2scan+rvv10 | 600 | Ca1F2 | 13.219 | 29 | −30.17707 | 0.015 | 0.0000 |
| VASP | r2scan+rvv10 (spin) | 500 | Ca4F8 | 12.305 | 12 | −120.42224 |  | 0.0464 |
| VASP | r2scan+rvv10 | 600 | Ca4F8 | 12.062 | 10 | −120.42164 | −0.067 | 0.0078 |
| VASP | r2scan+rvv10 | 600 | Ca4F8 | 12.062 | 36 | −120.42181 | −0.007 | 0.0057 |
| VASP | r2scan+rvv10 (spin) | 500 | Ca2F4 | 15.940 | 12 | −59.77253 |  | 0.0643 |
| VASP | r2scan+rvv10 | 600 | Ca2F4 | 15.615 | 9 | −59.76114 | 0.026 | 0.0021 |
| VASP | r2scan+rvv10 | 600 | Ca2F4 | 15.615 | 33 | −59.76117 | 0.016 | 0.0021 |
| VASP | r2scan+rvv10 (spin) | 500 | Ca10Pb6F44 | 12.696 | 5 | −767.79050 |  | 0.1255 |
| VASP | r2scan+rvv10 | 600 | Ca10Pb6F44 | 12.344 | 5 | −767.91819 | 0.063 | 0.0089 |
| VASP | r2scan+rvv10 | 600 | Ca10Pb6F44 | 12.344 | 12 | −767.92119 | 0.080 | 0.0104 |
